# Inelastic neutron scattering: Ge2Bi3Sb3F32, polymorph S10

The nominal charges in Ge2Bi3Sb3F32 are Ge +4, Bi +3, Sb +5 and F -1.

Inelastic neutron scattering of polymorph S10: peaks of a powder's coherent one-phonon spectrum at 20 K, from the learned potential's phonons, averaged over Q from 2 to 10 1/Å
A peak is a bin, 1.32 meV wide, that stands over three combined standard errors above the dip between it and any higher one. The search starts after the first bin that lies wholly above 0.1 THz, and at most the ten highest are listed.
| Energy (meV) | THz | S (fm² per meV and atom) | Standard error of S over ten batches of directions |
| --- | --- | --- | --- |
| 3.3 | 0.80 | 0.3026 | ±0.0056 |
| 23.1 | 5.59 | 0.0918 | ±0.0010 |
| 36.3 | 8.78 | 0.0731 | ±0.0009 |
| 40.3 | 9.74 | 0.0420 | ±0.0005 |
| 44.2 | 10.70 | 0.0332 | ±0.0005 |
| 50.8 | 12.30 | 0.0160 | ±0.0003 |
| 57.5 | 13.89 | 0.0243 | ±0.0004 |
| 68.0 | 16.45 | 0.0181 | ±0.0005 |
| 75.9 | 18.36 | 0.0130 | ±0.0003 |
| 89.2 | 21.56 | 0.0130 | ±0.0002 |

Limits and warnings
The bars cover the sampling alone. Incoherent scattering, absorption, scattering by several phonons and the modes' widths are left out, as is which Q and E an instrument can reach.
With the force constants interpolated between the supercell's own wave vectors, S10 has imaginary modes down to 0.21i THz, which are left out of any sum that meets them. At q = (0, 0, 1/6) in the conventional cell's reciprocal axes, interpolation gives 0.21i THz, and a supercell that holds that wave vector gives 0.19 THz. So that mode is an artefact of the interpolation.
In S10 54% of the rms force at 600 K isn't harmonic, so its values at that temperature and above are rough.
For F in S10 44% of the rms force isn't harmonic at 300 K, so that element's motion is rough from there.
No separate long-range electric term is added to the phonons, so the splitting of longitudinal from transverse optical modes is missing at Γ and rough near it.

Wall time and hardware
The phonons, the pair distributions and the neutron spectra together, in the learned potential, for S10 (40 atoms in the cell): 68 s on one H100 and 20 CPU cores, both shared with up to five other calculations.
